# A search for the first reaction for S90: Li4Fe2SnBr14

Its self-consistent runs, the preliminary ones and those for corrections included. Energies and band edges depend on the cutoff and k-points, and different programs and functionals share no zero
| Program | Functional | Cutoff (eV) | Cell | Å³/atom | k-points | Energy (eV) | Pressure (GPa) | Largest force (eV/Å) |
| --- | --- | --- | --- | --- | --- | --- | --- | --- |
| VASP | r2scan+rvv10 (spin) | 500 | Br4Fe1Li1 | 30.795 | 6 | −77.64751 |  | 0.0236 |
| VASP | r2scan+rvv10 (spin) | 600 | Br4Fe1Li1 | 29.513 | 5 | −77.72739 | 0.009 | 0.0032 |
| VASP | r2scan+rvv10 | 500 | Br4Fe1Li1 | 29.513 | 6 | −74.66889 |  | 0.7915 |
| VASP | r2scan+rvv10 (spin) | 500 | Br4Fe1Li1 | 29.513 | 6 | −77.66302 |  | 0.0158 |
| VASP | r2scan+rvv10 (spin) | 500 | Br8Fe2Li2 | 29.513 | 8 | −155.33601 |  | 0.0168 |
| VASP | r2scan+rvv10 (spin) | 500 | Br4Fe1Li1 | 29.513 | 8 | −77.66286 |  | 0.0157 |
| VASP | r2scan+rvv10 (spin) | 500 | Br8Fe2Li2 | 29.513 | 6 | −155.33927 |  | 0.0172 |
| VASP | r2scan+rvv10 (spin) | 600 | Br8Fe2Li2 | 29.513 | 16 | −155.48644 | −0.005 | 0.0072 |
| VASP | r2scan+rvv10 (spin) | 500 | Li2Sn1Br6 | 28.891 | 7 | −121.68470 |  | 0.0455 |
| VASP | r2scan+rvv10 | 600 | Li2Sn1Br6 | 26.961 | 7 | −121.74682 | −0.020 | 0.0007 |
| VASP | r2scan+rvv10 | 600 | Li2Sn1Br6 | 26.961 | 18 | −121.74903 | 0.016 | 0.0024 |
| VASP | r2scan+rvv10 (spin) | 500 | Fe2Br6 | 29.284 | 5 | −114.13127 |  | 0.0897 |
| VASP | r2scan+rvv10 (spin) | 600 | Fe2Br6 | 27.359 | 4 | −114.30813 | −0.013 | 0.0043 |
| VASP | r2scan+rvv10 | 500 | Fe2Br6 | 27.359 | 5 | −110.55017 |  | 1.2249 |
| VASP | r2scan+rvv10 (spin) | 500 | Fe2Br6 | 27.359 | 5 | −114.18077 |  | 0.0107 |
| VASP | r2scan+rvv10 (spin) | 500 | Fe2Br6 | 27.359 | 5 | −114.19057 |  | 0.0579 |
| VASP | r2scan+rvv10 (spin) | 500 | Fe4Br12 | 27.359 | 4 | −228.40691 |  | 0.0181 |
| VASP | r2scan+rvv10 (spin) | 500 | Fe2Br6 | 27.359 | 8 | −114.18059 |  | 0.0129 |
| VASP | r2scan+rvv10 (spin) | 500 | Fe4Br12 | 27.359 | 4 | −228.37696 |  | 0.0569 |
| VASP | r2scan+rvv10 (spin) | 600 | Fe2Br6 | 27.359 | 19 | −114.31892 | −0.237 | 0.0644 |
| VASP | r2scan+rvv10 (spin) | 600 | Fe4Br12 | 27.359 | 10 | −228.66598 | −0.038 | 0.0147 |
| VASP | r2scan+rvv10 (spin) | 500 | Li1Br1 | 20.878 | 10 | −20.60768 |  | 0.0000 |
| VASP | r2scan+rvv10 | 600 | Li1Br1 | 20.242 | 8 | −20.60864 | 0.021 | 0.0000 |
| VASP | r2scan+rvv10 | 600 | Li1Br1 | 20.242 | 29 | −20.61835 | −0.082 | 0.0000 |
| VASP | r2scan+rvv10 (spin) | 500 | Fe4O6 | 10.229 | 13 | −111.10627 |  | 0.0813 |
| VASP | r2scan+rvv10 (spin) | 600 | Fe4O6 | 10.246 | 13 | −111.38241 | 0.034 | 0.0098 |
| VASP | r2scan+rvv10 (spin) | 600 | Fe4O6 | 10.246 | 32 | −111.38109 | 0.055 | 0.0086 |
| VASP | r2scan+rvv10 | 500 | Fe4O6 | 10.246 | 16 | −105.29700 |  | 0.7243 |
| VASP | r2scan+rvv10 (spin) | 500 | Fe4O6 | 10.246 | 16 | −111.11360 |  | 0.0332 |
| VASP | r2scan+rvv10 (spin) | 500 | Fe4O6 | 10.246 | 16 | −112.62895 |  | 0.1570 |
| VASP | r2scan+rvv10 (spin) | 500 | Fe4O6 | 10.246 | 16 | −112.04584 |  | 0.2175 |
| VASP | r2scan+rvv10 (spin) | 500 | Fe4O6 | 10.246 | 16 | −111.85829 |  | 0.4305 |
| VASP | r2scan+rvv10 (spin) | 500 | Fe8O12 | 10.246 | 20 | −223.94568 |  | 0.2149 |
| VASP | r2scan+rvv10 (spin) | 500 | Fe8O12 | 10.246 | 20 | −224.32247 |  | 0.3782 |
| VASP | r2scan+rvv10 (spin) | 600 | Fe4O6 | 9.866 | 6 | −113.00784 | 0.116 | 0.0030 |
| VASP | r2scan+rvv10 (spin) | 500 | Li1Fe2Br8 | 37.347 | 6 | −146.96438 |  | 0.1648 |
| VASP | r2scan+rvv10 (spin) | 600 | Li1Fe2Br8 | 31.236 | 6 | −147.37241 | −0.007 | 0.0058 |
| VASP | r2scan+rvv10 (spin) | 600 | Li1Fe2Br8 | 31.165 | 9 | −147.37167 | 0.013 | 0.0057 |
| VASP | r2scan+rvv10 (spin) | 600 | Li1Fe2Br8 | 31.165 | 24 | −147.37159 | 0.042 | 0.0079 |
| VASP | r2scan+rvv10 | 500 | Li1Fe2Br8 | 31.165 | 12 | −142.62075 |  | 1.7723 |
| VASP | r2scan+rvv10 (spin) | 500 | Li1Fe2Br8 | 31.165 | 12 | −147.22678 |  | 0.0152 |
| VASP | r2scan+rvv10 (spin) | 500 | Li1Fe2Br8 | 31.165 | 12 | −146.98811 |  | 0.4418 |
| VASP | r2scan+rvv10 (spin) | 500 | Li2Fe4Br16 | 31.165 | 6 | −293.95592 |  | 0.4262 |
| VASP | r2scan+rvv10 (spin) | 500 | Li2Fe4Br16 | 31.165 | 6 | −294.51539 |  | 0.0318 |
| VASP | r2scan+rvv10 (spin) | 500 | Li2Fe4Br16 | 31.165 | 9 | −293.98952 |  | 0.4427 |
| VASP | r2scan+rvv10 (spin) | 500 | Li1Fe2Br8 | 31.165 | 13 | −147.22705 |  | 0.0146 |
| VASP | r2scan+rvv10 (spin) | 500 | Li2Fe4Br16 | 31.165 | 8 | −293.93782 |  | 0.4035 |
| VASP | r2scan+rvv10 (spin) | 600 | Li2Fe4Br16 | 31.165 | 14 | −294.79681 | −0.033 | 0.0345 |
| VASP | r2scan+rvv10 (spin) | 500 | Li1Fe2Br8 | 37.347 | 14 | −146.96302 |  | 0.1671 |
| VASP | r2scan+rvv10 (spin) | 500 | Li1Fe2Br8 | 37.347 | 14 | −146.71519 |  | 0.3416 |
| VASP | r2scan+rvv10 (spin) | 500 | Li2Fe4Br16 | 37.347 | 8 | −293.44815 |  | 0.3128 |
| VASP | r2scan+rvv10 (spin) | 500 | Fe6Br18 | 28.708 | 3 | −342.37186 |  | 0.1854 |
| VASP | r2scan+rvv10 (spin) | 600 | Fe6Br18 | 27.447 | 3 | −342.89350 | 0.038 | 0.0124 |
| VASP | r2scan+rvv10 (spin) | 600 | Fe6Br18 | 27.447 | 14 | −342.90688 | 0.046 | 0.0102 |
| VASP | r2scan+rvv10 | 500 | Fe6Br18 | 27.447 | 4 | −331.65147 |  | 1.2230 |
| VASP | r2scan+rvv10 (spin) | 500 | Fe6Br18 | 27.447 | 4 | −342.51620 |  | 0.0137 |
| VASP | r2scan+rvv10 (spin) | 500 | Fe6Br18 | 27.447 | 4 | −342.53520 |  | 0.0629 |
| VASP | r2scan+rvv10 (spin) | 500 | Fe6Br18 | 27.447 | 4 | −342.56293 |  | 0.0217 |
| VASP | r2scan+rvv10 (spin) | 500 | Fe6Br18 | 27.447 | 4 | −342.54144 |  | 0.0649 |
| VASP | r2scan+rvv10 (spin) | 500 | Fe6Br18 | 27.447 | 4 | −342.53971 |  | 0.0655 |
| VASP | r2scan+rvv10 (spin) | 600 | Fe6Br18 | 27.447 | 9 | −342.95371 | −0.009 | 0.0189 |
| VASP | r2scan+rvv10 (spin) | 500 | Fe2Br2O2 | 19.506 | 15 | −75.13954 |  | 0.1662 |
| VASP | r2scan+rvv10 (spin) | 600 | Fe2Br2O2 | 18.111 | 15 | −75.32090 | 0.121 | 0.0029 |
| VASP | r2scan+rvv10 (spin) | 600 | Fe2Br2O2 | 18.094 | 16 | −75.32084 | −0.029 | 0.0032 |
| VASP | r2scan+rvv10 (spin) | 600 | Fe2Br2O2 | 18.094 | 53 | −75.32143 | 0.100 | 0.0032 |
| VASP | r2scan+rvv10 | 500 | Fe2Br2O2 | 18.094 | 24 | −71.59414 |  | 1.5066 |
| VASP | r2scan+rvv10 (spin) | 500 | Fe2Br2O2 | 18.094 | 24 | −75.18570 |  | 0.0084 |
| VASP | r2scan+rvv10 (spin) | 500 | Fe2Br2O2 | 18.094 | 24 | −75.24263 |  | 0.2354 |
| VASP | r2scan+rvv10 (spin) | 500 | Fe4Br4O4 | 18.094 | 20 | −151.01006 |  | 0.1154 |
| VASP | r2scan+rvv10 (spin) | 500 | Fe2Br2O2 | 18.094 | 30 | −75.18515 |  | 0.0089 |
| VASP | r2scan+rvv10 (spin) | 500 | Fe4Br4O4 | 18.094 | 15 | −150.39330 |  | 0.0254 |
| VASP | r2scan+rvv10 (spin) | 500 | Fe4Br4O4 | 18.094 | 20 | −150.53187 |  | 0.2569 |
| VASP | r2scan+rvv10 (spin) | 500 | Fe2Br2O2 | 18.094 | 28 | −75.18467 |  | 0.0088 |
| VASP | r2scan+rvv10 (spin) | 500 | Fe4Br4O4 | 18.094 | 18 | −150.99429 |  | 0.2033 |
| VASP | r2scan+rvv10 (spin) | 600 | Fe4Br4O4 | 17.778 | 10 | −151.34212 | 0.035 | 0.0175 |
| VASP | r2scan+rvv10 (spin) | 600 | Fe4Br4O4 | 17.798 | 12 | −151.32174 | 0.053 | 0.0133 |
| VASP | r2scan+rvv10 (spin) | 600 | Fe4Br4O4 | 17.778 | 36 | −151.34459 | 0.092 | 0.0193 |
| VASP | r2scan+rvv10 (spin) | 600 | Fe4Br4O4 | 17.798 | 32 | −151.32489 | 0.093 | 0.0105 |
| VASP | r2scan+rvv10 (spin) | 500 | Fe2Br2O2 | 19.506 | 33 | −75.14035 |  | 0.1659 |
| VASP | r2scan+rvv10 (spin) | 500 | Fe2Br2O2 | 19.506 | 33 | −75.20176 |  | 0.2100 |
| VASP | r2scan+rvv10 (spin) | 500 | Fe4Br4O4 | 19.506 | 26 | −150.90080 |  | 0.1441 |
| VASP | r2scan+rvv10 (spin) | 500 | Fe2Br2O2 | 19.506 | 36 | −75.14067 |  | 0.1660 |
| VASP | r2scan+rvv10 (spin) | 600 | Fe4Br4O4 | 17.815 | 10 | −151.34204 | −0.054 | 0.0225 |
| VASP | r2scan+rvv10 (spin) | 600 | Fe4Br4O4 | 17.751 | 10 | −151.34516 | 0.001 | 0.0053 |
